# The study of self-trapping for S12: CaTi2V4O15

Its other runs
| Program | Run | Functional | Cutoff or basis | Atoms | k-mesh | Energy (eV) | Levels round the gap (eV) |
| --- | --- | --- | --- | --- | --- | --- | --- |
| VASP | supercell | pbesol | 300 eV | 88 | one point | −770.65511 | −0.219 −0.218 2.393 2.427 |
| VASP | supercell | r2scan+rvv10 | 420 eV | 88 | one point | −942.53809 | −0.842 −0.840 2.172 2.198 |
| VASP | neutral supercell distorted for a carrier | pbesol | 300 eV | 88 | one point | −770.28293 | −0.211 −0.152 1.915 2.057 |
| VASP | neutral supercell distorted for a carrier | pbesol | 300 eV | 88 | one point | −770.32429 | −0.209 −0.145 1.954 2.083 |
| VASP | neutral supercell distorted for a carrier | pbesol | 300 eV | 88 | one point | −770.16996 | −0.174 −0.161 1.879 2.125 |
| VASP | neutral supercell distorted for a carrier | pbesol | 300 eV | 88 | one point | −770.30908 | −0.207 −0.152 1.943 2.092 |
| VASP | neutral supercell distorted for a carrier | r2scan+rvv10 | 420 eV | 88 | one point | −942.11833 | −0.819 −0.758 1.584 1.731 |
| VASP | neutral supercell distorted for a carrier | r2scan+rvv10 | 420 eV | 88 | one point | −941.97856 | −0.780 −0.761 1.522 1.780 |
| VASP | supercell | pbesol | 300 eV | 88 | one point | −770.65575 | −0.220 −0.219 2.391 2.425 |
| VASP | supercell | pbesol | 300 eV | 88 | one point | −770.65572 | −0.220 −0.218 2.390 2.426 |
| VASP | neutral supercell distorted for a carrier | pbesol | 300 eV | 88 | one point | −770.46497 | −0.228 −0.157 2.175 2.272 |
| VASP | neutral supercell distorted for a carrier | pbesol | 300 eV | 88 | one point | −770.46650 | −0.226 −0.163 2.206 2.257 |
| VASP | neutral supercell distorted for a carrier | pbesol | 300 eV | 88 | one point | −770.37342 | −0.187 −0.121 2.089 2.207 |
| VASP | neutral supercell distorted for a carrier | pbesol | 300 eV | 88 | one point | −770.58838 | −0.241 −0.179 2.296 2.366 |
